# Phonons of Au in DFT: SrCuHg3Au2I12

Calculated with VASP (r²SCAN+rVV10) and phonopy.

## The displacements

| Run | Atom | Displacement (Å) | Energy above the undisplaced cell (meV) | Restoring force over displacement (eV/Å²) | Electronic steps |
| --- | --- | --- | --- | --- | --- |
| 1 | Au 1 | −0.0047 −0.0189 −0.0047 | 1.23 | 6.080 | 9 |
| 2 | Au 1 | 0.0047 0.0189 0.0047 | 1.23 | 6.103 | 9 |

## The run that the report quotes

```
DAV:   3    -0.133454559903E+04   -0.18280E-01   -0.39256E-01 22796   0.296E+00    0.123E+00
DAV:   4    -0.133452301640E+04    0.22583E-01   -0.93340E-02 22792   0.198E+00    0.185E-01
DAV:   5    -0.133452383312E+04   -0.81672E-03   -0.37565E-03 22934   0.471E-01    0.103E-01
DAV:   6    -0.133452396319E+04   -0.13007E-03   -0.23660E-04 24232   0.104E-01    0.297E-02
DAV:   7    -0.133452399073E+04   -0.27540E-04   -0.19019E-05 19968   0.285E-02    0.104E-02
DAV:   8    -0.133452399487E+04   -0.41363E-05   -0.12908E-06  8888   0.113E-02    0.751E-03
DAV:   9    -0.133452399512E+04   -0.25763E-06   -0.10597E-06  8120   0.749E-03
   1 F= -.13345240E+04 E0= -.13345023E+04  d E =-.434809E-01
```

```
  FREE ENERGIE OF THE ION-ELECTRON SYSTEM (eV)
  ---------------------------------------------------
  free  energy   TOTEN  =     -1334.52399512 eV

  energy  without entropy=    -1334.48051421  energy(sigma->0) =    -1334.50225467
 POSITION                                       TOTAL-FORCE (eV/Angst)
 -----------------------------------------------------------------------------------
     -6.14942      0.01886      0.00471        -0.027092     -0.115928     -0.027092
     -6.15414      2.05138      2.05138        -0.001949      0.023516      0.027302
     -2.05138    -10.25690      2.05138         0.000036     -0.000800     -0.001634
     -2.05138     -8.20552      4.10276        -0.000064      0.001438     -0.000064
     -2.05138      0.00000      0.00000         0.000388     -0.000865     -0.000008
     -4.10276      0.00000      2.05138         0.009497     -0.007897      0.009497
     -6.15414     -6.15414      2.05138        -0.000031     -0.001205      0.000853
     -6.15414     -4.10276      4.10276        -0.000959      0.011930     -0.017645
     -6.15414      4.10276      0.00000         0.000216      0.005241      0.000216
     -2.05138     -8.20552     -0.00000         0.024798      0.021928     -0.001488
     -4.10276     -8.20552      2.05138        -0.000702      0.000504     -0.000702
     -4.10276     -6.15414      4.10276        -0.000455     -0.006734     -0.000649
     -4.10276      2.05138      0.00000         0.027302      0.023516     -0.001949
     -6.15414     -4.10276     -0.00000         0.000086      0.005245      0.000086
     -6.15414     -2.05138      2.05138        -0.000681      0.011644     -0.016443
     -4.10276     -6.15414     -0.00000         0.000853     -0.001205     -0.000031
     -4.10276     -4.10276      2.05138        -0.000163      0.000977     -0.000163
     -4.10276     -2.05138      4.10276         0.000507     -0.000864     -0.001996
     -2.05138     -6.15414      2.05138        -0.000649     -0.006734     -0.000455
     -2.05138     -4.10276      4.10276        -0.000848      0.000618     -0.000848
     -4.10276    -10.25690      4.10276        -0.001634     -0.000800      0.000036
     -6.15414      0.00000      4.10276        -0.000008     -0.000865      0.000388
     -2.05138    -12.30827      4.10276         0.009123     -0.007299      0.009123
     -2.05138     -4.10276     -0.00000        -0.017645      0.011930     -0.000959
     -6.15414     -8.20552      4.10276        -0.001488      0.021928      0.024798
     -4.10276     -2.05138     -0.00000        -0.016443      0.011644     -0.000681
     -2.05138     -2.05138      2.05138        -0.001996     -0.000864      0.000507
 -----------------------------------------------------------------------------------
    total drift:                                0.000387      0.000217      0.000387
```

## Frequencies at the wave vectors that the supercell holds, in THz

(0.333, 0.333, 0.333): 1.43 1.43 3.74

(0.111, 0.444, 0.111): 1.51 1.83 4.00

(0.111, −0.222, −0.222): 1.73 1.73 3.52

(0.000, 0.333, −0.333): 2.00 3.40 3.49

(0.444, −0.222, 0.444): 2.21 2.90 3.95

Further known sources of error: the electrons' incomplete convergence; the form of the fit or interpolation.
